# The filling of voids for S1: NaCr3Cl8O

Its self-consistent runs, the preliminary ones and those for corrections included. Energies and band edges depend on the cutoff and k-points, and different programs and functionals share no zero
| Program | Functional | Cutoff (eV) | Cell | Å³/atom | k-points | Energy (eV) | Pressure (GPa) | Largest force (eV/Å) |
| --- | --- | --- | --- | --- | --- | --- | --- | --- |
| VASP | r2scan+rvv10 (spin) | 600 | Na2Cr6O2Cl16 | 20.606 | 5 | −253.33355 | 0.014 | 0.0067 |
| VASP | r2scan+rvv10 (spin) | 500 | Na2Cr6O2Cl16Li1 | 22.765 | 5 | −258.14507 |  | 1.2089 |
| VASP | r2scan+rvv10 (spin) | 600 | Na2Cr6O2Cl16Li1 | 20.310 | 10 | −259.53625 | −0.038 | 0.0241 |
| VASP | r2scan+rvv10 (spin) | 600 | Na2Cr6O2Cl16Li1 | 20.244 | 10 | −259.53541 | 0.034 | 0.0129 |
| VASP | r2scan+rvv10 (spin) | 500 | Na2Cr6O2Cl16Li2 | 22.679 | 5 | −263.92763 |  | 1.0428 |
| VASP | r2scan+rvv10 (spin) | 600 | Na2Cr6O2Cl16Li2 | 20.006 | 10 | −265.40166 | 0.003 | 0.0176 |
| VASP | r2scan+rvv10 (spin) | 600 | Na2Cr6O2Cl16Li2 | 20.027 | 10 | −265.40161 | −0.037 | 0.0159 |
| VASP | r2scan+rvv10 (spin) | 500 | Na2Cr6O2Cl16Li1 | 20.244 | 5 | −259.38703 |  | 0.0248 |
| VASP | r2scan+rvv10 (spin) | 600 | Na2Cr6O2Cl16Li1 | 20.281 | 21 | −259.53588 | −0.012 | 0.0040 |
| VASP | r2scan+rvv10 | 500 | Na2Cr6O2Cl16Li1 | 20.281 | 18 | −245.06142 |  | 1.9428 |
| VASP | r2scan+rvv10 (spin) | 500 | Na2Cr6O2Cl16Li1 | 20.281 | 18 | −259.38841 |  | 0.0153 |
| VASP | r2scan+rvv10 (spin) | 500 | Na2Cr6O2Cl16Li1 | 20.281 | 18 | −259.31742 |  | 0.0669 |
| VASP | r2scan+rvv10 (spin) | 500 | Na2Cr6O2Cl16Li1 | 20.281 | 18 | −259.38050 |  | 0.1794 |
| VASP | r2scan+rvv10 (spin) | 500 | Na2Cr6O2Cl16Li1 | 20.281 | 18 | −259.37801 |  | 0.1821 |
| VASP | r2scan+rvv10 (spin) | 500 | Na2Cr6O2Cl16Li1 | 20.281 | 18 | −259.35195 |  | 0.0994 |
| VASP | r2scan+rvv10 (spin) | 500 | Na2Cr6O2Cl16Li1 | 20.281 | 18 | −259.37839 |  | 0.1835 |
| VASP | r2scan+rvv10 (spin) | 500 | Na2Cr6O2Cl16Li1 | 20.281 | 18 | −259.37327 |  | 0.1805 |
| VASP | r2scan+rvv10 (spin) | 600 | Na2Cr6O2Cl16Li1 | 20.260 | 51 | −259.53577 | 0.018 | 0.0067 |
| VASP | r2scan+rvv10 (spin) | 600 | Na2Cr6O2Cl16Li1 | 20.274 | 21 | −259.52839 | −0.011 | 0.0170 |
| VASP | r2scan+rvv10 (spin) | 600 | Na2Cr6O2Cl16Li1 | 20.276 | 21 | −259.53326 | −0.004 | 0.0157 |
| VASP | r2scan+rvv10 (spin) | 600 | Na2Cr6O2Cl16Li1 | 20.274 | 51 | −259.52832 | 0.105 | 0.0170 |
| VASP | r2scan+rvv10 (spin) | 600 | Na2Cr6O2Cl16Li1 | 20.276 | 51 | −259.53309 | 0.109 | 0.0121 |
| VASP | r2scan+rvv10 (spin) | 500 | Cr2Cl4 | 23.985 | 14 | −64.42566 |  | 0.0244 |
| VASP | r2scan+rvv10 (spin) | 600 | Cr2Cl4 | 22.356 | 10 | −64.52036 | −0.052 | 0.0100 |
| VASP | r2scan+rvv10 (spin) | 600 | Cr2Cl4 | 22.311 | 16 | −64.51986 | 0.019 | 0.0035 |
| VASP | r2scan+rvv10 (spin) | 600 | Cr2Cl4 | 22.311 | 48 | −64.52007 | 0.162 | 0.0031 |
| VASP | r2scan+rvv10 (spin) | 500 | Cr2Cl4 | 22.311 | 18 | −64.46216 |  | 0.0766 |
| VASP | r2scan+rvv10 (spin) | 500 | Cr2Cl4 | 22.311 | 18 | −64.47872 |  | 0.0016 |
| VASP | r2scan+rvv10 (spin) | 500 | Cr4Cl8 | 22.311 | 16 | −128.99126 |  | 0.0086 |
| VASP | r2scan+rvv10 (spin) | 500 | Cr2Cl4 | 22.311 | 22 | −64.47817 |  | 0.0015 |
| VASP | r2scan+rvv10 (spin) | 500 | Cr4Cl8 | 22.311 | 16 | −128.93987 |  | 0.1030 |
| VASP | r2scan+rvv10 (spin) | 500 | Cr2Cl4 | 22.311 | 23 | −64.47872 |  | 0.0015 |
| VASP | r2scan+rvv10 (spin) | 500 | Cr4Cl8 | 22.311 | 12 | −128.99310 |  | 0.0313 |
| VASP | r2scan+rvv10 (spin) | 500 | Cr2Cl4 | 22.311 | 20 | −64.47819 |  | 0.0014 |
| VASP | r2scan+rvv10 (spin) | 500 | Cr4Cl8 | 22.311 | 12 | −128.99681 |  | 0.0713 |
| VASP | r2scan+rvv10 (spin) | 600 | Cr4Cl8 | 22.123 | 7 | −129.08954 | 0.023 | 0.0050 |
| VASP | r2scan+rvv10 (spin) | 500 | Cr2Cl6 | 23.656 | 5 | −79.96390 |  | 0.0427 |
| VASP | r2scan+rvv10 (spin) | 600 | Cr2Cl6 | 22.090 | 5 | −80.05517 | 0.006 | 0.0027 |
| VASP | r2scan+rvv10 | 500 | Cr2Cl6 | 22.090 | 5 | −74.74173 |  | 0.5082 |
| VASP | r2scan+rvv10 (spin) | 500 | Cr2Cl6 | 22.090 | 5 | −80.00688 |  | 0.0051 |
| VASP | r2scan+rvv10 (spin) | 500 | Cr2Cl6 | 22.090 | 5 | −79.98528 |  | 0.0213 |
| VASP | r2scan+rvv10 (spin) | 500 | Cr4Cl12 | 22.090 | 4 | −160.01402 |  | 0.0095 |
| VASP | r2scan+rvv10 (spin) | 500 | Cr2Cl6 | 22.090 | 8 | −80.00794 |  | 0.0037 |
| VASP | r2scan+rvv10 (spin) | 500 | Cr4Cl12 | 22.090 | 4 | −159.97103 |  | 0.0204 |
| VASP | r2scan+rvv10 (spin) | 600 | Cr2Cl6 | 22.090 | 23 | −80.05476 | 0.098 | 0.0023 |
| VASP | r2scan+rvv10 (spin) | 500 | Na1Cl1 | 21.943 | 10 | −13.30872 |  | 0.0000 |
| VASP | r2scan+rvv10 | 600 | Na1Cl1 | 21.407 | 8 | −13.31157 | 0.001 | 0.0000 |
| VASP | r2scan+rvv10 | 600 | Na1Cl1 | 21.407 | 22 | −13.31332 | 0.087 | 0.0000 |
| VASP | r2scan+rvv10 (spin) | 500 | Cr4O6 | 9.773 | 13 | −125.14555 |  | 0.0436 |
| VASP | r2scan+rvv10 (spin) | 600 | Cr4O6 | 9.686 | 10 | −125.20748 | 0.102 | 0.0005 |
| VASP | r2scan+rvv10 | 500 | Cr4O6 | 9.686 | 13 | −117.00098 |  | 1.2994 |
| VASP | r2scan+rvv10 (spin) | 500 | Cr4O6 | 9.686 | 13 | −125.14691 |  | 0.0029 |
| VASP | r2scan+rvv10 (spin) | 500 | Cr4O6 | 9.686 | 13 | −125.13954 |  | 0.4577 |
| VASP | r2scan+rvv10 (spin) | 500 | Cr4O6 | 9.686 | 13 | −125.25606 |  | 0.2017 |
| VASP | r2scan+rvv10 (spin) | 500 | Cr4O6 | 9.686 | 13 | −125.39213 |  | 0.3998 |
| VASP | r2scan+rvv10 (spin) | 500 | Cr8O12 | 9.686 | 16 | −250.62409 |  | 0.5019 |
| VASP | r2scan+rvv10 (spin) | 600 | Cr4O6 | 9.569 | 10 | −125.51719 | 0.011 | 0.0075 |
| VASP | r2scan+rvv10 (spin) | 600 | Cr8O12 | 9.587 | 8 | −250.88161 | 0.012 | 0.0080 |
| VASP | r2scan+rvv10 (spin) | 500 | Li5Cr1Cl8 | 18.702 | 8 | −110.18000 |  | 0.0606 |
| VASP | r2scan+rvv10 (spin) | 600 | Li5Cr1Cl8 | 18.494 | 7 | −110.24161 | 0.007 | 0.0023 |
| VASP | r2scan+rvv10 | 500 | Li5Cr1Cl8 | 18.494 | 7 | −107.11393 |  | 0.2653 |
| VASP | r2scan+rvv10 (spin) | 500 | Li5Cr1Cl8 | 18.494 | 7 | −110.18581 |  | 0.0248 |
| VASP | r2scan+rvv10 (spin) | 500 | Li10Cr2Cl16 | 18.494 | 6 | −220.37652 |  | 0.0048 |
| VASP | r2scan+rvv10 (spin) | 500 | Li5Cr1Cl8 | 18.494 | 10 | −110.18655 |  | 0.0252 |
| VASP | r2scan+rvv10 (spin) | 600 | Li5Cr1Cl8 | 18.494 | 18 | −110.24190 | 0.049 | 0.0028 |
| VASP | r2scan+rvv10 (spin) | 500 | Cr2Cl6 | 23.791 | 10 | −79.95654 |  | 0.0726 |
| VASP | r2scan+rvv10 (spin) | 600 | Cr2Cl6 | 22.180 | 10 | −80.05294 | 0.008 | 0.0050 |
| VASP | r2scan+rvv10 | 500 | Cr2Cl6 | 22.180 | 10 | −74.76013 |  | 0.4716 |
| VASP | r2scan+rvv10 (spin) | 500 | Cr2Cl6 | 22.180 | 10 | −80.00566 |  | 0.0052 |
| VASP | r2scan+rvv10 (spin) | 500 | Cr2Cl6 | 22.180 | 10 | −79.98527 |  | 0.0255 |
| VASP | r2scan+rvv10 (spin) | 500 | Cr4Cl12 | 22.180 | 6 | −159.99714 |  | 0.0337 |
| VASP | r2scan+rvv10 (spin) | 500 | Cr2Cl6 | 22.180 | 11 | −80.00527 |  | 0.0060 |
| VASP | r2scan+rvv10 (spin) | 500 | Cr4Cl12 | 22.180 | 6 | −159.97905 |  | 0.0305 |
| VASP | r2scan+rvv10 (spin) | 500 | Cr4Cl12 | 22.180 | 6 | −160.00964 |  | 0.0102 |
| VASP | r2scan+rvv10 (spin) | 600 | Cr2Cl6 | 22.180 | 39 | −80.05272 | 0.092 | 0.0057 |
| VASP | r2scan+rvv10 (spin) | 500 | Li6Cl12Cr2 | 19.256 | 6 | −163.99464 |  | 0.0492 |
| VASP | r2scan+rvv10 (spin) | 600 | Li6Cl12Cr2 | 18.988 | 4 | −164.09582 | 0.024 | 0.0061 |
| VASP | r2scan+rvv10 | 500 | Li6Cl12Cr2 | 18.988 | 6 | −158.05111 |  | 0.2536 |
| VASP | r2scan+rvv10 (spin) | 500 | Li6Cl12Cr2 | 18.988 | 6 | −164.01004 |  | 0.0143 |
| VASP | r2scan+rvv10 (spin) | 500 | Li6Cl12Cr2 | 18.988 | 6 | −164.00821 |  | 0.0142 |
| VASP | r2scan+rvv10 (spin) | 500 | Li12Cl24Cr4 | 18.988 | 10 | −328.02079 |  | 0.0073 |
| VASP | r2scan+rvv10 (spin) | 500 | Li6Cl12Cr2 | 18.988 | 8 | −164.01019 |  | 0.0144 |
| VASP | r2scan+rvv10 (spin) | 600 | Li6Cl12Cr2 | 18.988 | 12 | −164.09764 | 0.134 | 0.0070 |
| VASP | r2scan+rvv10 (spin) | 500 | Na1Cr2Cl6 | 23.131 | 7 | −85.25808 |  | 0.0445 |
| VASP | r2scan+rvv10 (spin) | 600 | Na1Cr2Cl6 | 22.091 | 13 | −85.33769 | 0.003 | 0.0097 |
| VASP | r2scan+rvv10 (spin) | 500 | Na1Cr2Cl6 | 22.091 | 16 | −85.23362 |  | 0.0637 |
| VASP | r2scan+rvv10 (spin) | 500 | Na1Cr2Cl6 | 22.091 | 16 | −85.29410 |  | 0.0079 |
| VASP | r2scan+rvv10 (spin) | 500 | Na2Cr4Cl12 | 22.091 | 9 | −170.48238 |  | 0.0399 |
| VASP | r2scan+rvv10 (spin) | 500 | Na1Cr2Cl6 | 22.091 | 18 | −85.29211 |  | 0.0098 |
| VASP | r2scan+rvv10 (spin) | 500 | Na2Cr4Cl12 | 22.091 | 22 | −170.61436 |  | 0.3440 |
| VASP | r2scan+rvv10 (spin) | 500 | Na1Cr2Cl6 | 22.087 | 24 | −85.34248 |  | 0.2464 |
| VASP | r2scan+rvv10 (spin) | 500 | Na1Cr2Cl6 | 22.091 | 13 | −85.29199 |  | 0.0107 |
| VASP | r2scan+rvv10 (spin) | 500 | Na1Cr2Cl6 | 22.087 | 24 | −85.33937 |  | 0.2720 |
| VASP | r2scan+rvv10 (spin) | 500 | Na1Cr2Cl6 | 22.087 | 24 | −85.28922 |  | 0.2731 |
| VASP | r2scan+rvv10 (spin) | 500 | Na1Cr2Cl6 | 22.087 | 24 | −85.29800 |  | 0.3172 |
| VASP | r2scan+rvv10 (spin) | 600 | Na2Cr4Cl12 | 22.240 | 11 | −170.85132 | −0.024 | 0.0198 |
| VASP | r2scan+rvv10 (spin) | 600 | Na2Cr4Cl12 | 22.240 | 42 | −170.86008 | 0.095 | 0.0121 |
| VASP | r2scan+rvv10 (spin) | 500 | Na6Cr1Cl8 | 22.709 | 3 | −111.76241 |  | 0.0486 |
| VASP | r2scan+rvv10 (spin) | 600 | Na6Cr1Cl8 | 22.297 | 4 | −111.81539 | −0.017 | 0.0111 |
| VASP | r2scan+rvv10 (spin) | 500 | Na12Cr2Cl16 | 22.297 | 10 | −223.72338 |  | 0.4855 |
| VASP | r2scan+rvv10 (spin) | 500 | Na6Cr1Cl8 | 22.297 | 8 | −111.78397 |  | 0.0091 |
| VASP | r2scan+rvv10 (spin) | 500 | Na6Cr1Cl8 | 22.293 | 6 | −111.89023 |  | 0.4014 |
| VASP | r2scan+rvv10 (spin) | 500 | Na6Cr1Cl8 | 22.297 | 4 | −111.78540 |  | 0.0114 |
| VASP | r2scan+rvv10 (spin) | 500 | Na6Cr1Cl8 | 22.293 | 6 | −111.90841 |  | 0.3702 |
| VASP | r2scan+rvv10 (spin) | 500 | Na6Cr1Cl8 | 22.293 | 6 | −111.77700 |  | 0.0330 |
| VASP | r2scan+rvv10 (spin) | 500 | Na6Cr1Cl8 | 22.293 | 6 | −111.77630 |  | 0.0320 |
| VASP | r2scan+rvv10 (spin) | 600 | Na12Cr2Cl16 | 22.400 | 4 | −223.99385 | −0.059 | 0.0330 |
| VASP | r2scan+rvv10 (spin) | 600 | Na2Cr6O2Cl16Li1 | 20.260 | 51 | −259.53577 | 0.145 | 0.0103 |
